# A search for the whole electrode reaction for S3: Na4Li4In5Cu5P6

Its self-consistent runs, the preliminary ones and those for corrections included. Energies and band edges depend on the cutoff and k-points, and different programs and functionals share no zero
| Program | Functional | Cutoff (eV) | Cell | Å³/atom | k-points | Energy (eV) | Pressure (GPa) | Largest force (eV/Å) |
| --- | --- | --- | --- | --- | --- | --- | --- | --- |
| VASP | r2scan+rvv10 (spin) | 500 | Cu4In2 | 14.629 | 8 | −87.20751 |  | 0.0000 |
| VASP | r2scan+rvv10 | 600 | Cu4In2 | 14.437 | 10 | −87.00006 | −0.162 | 0.0000 |
| VASP | r2scan+rvv10 (spin) | 500 | Cu4In2 | 14.437 | 20 | −86.89046 |  | 0.0000 |
| VASP | r2scan+rvv10 | 500 | Cu4In2 | 14.437 | 20 | −86.89046 |  | 0.0000 |
| VASP | r2scan+rvv10 | 600 | Cu4In2 | 14.437 | 29 | −86.88613 | −0.114 | 0.0000 |
| VASP | r2scan+rvv10 (spin) | 500 | In1P1 | 25.702 | 10 | −31.77505 |  | 0.0000 |
| VASP | r2scan+rvv10 | 600 | In1P1 | 25.498 | 10 | −31.77584 | −0.016 | 0.0000 |
| VASP | r2scan+rvv10 | 600 | In1P1 | 25.498 | 20 | −31.80353 | −0.022 | 0.0000 |
| VASP | r2scan+rvv10 (spin) | 500 | Na1Cu2P2 | 14.869 | 12 | −43.94650 |  | 0.0308 |
| VASP | r2scan+rvv10 | 600 | Na1Cu2P2 | 14.674 | 21 | −44.04420 | 0.034 | 0.0238 |
| VASP | r2scan+rvv10 (spin) | 500 | Na1Cu2P2 | 14.674 | 48 | −44.00788 |  | 0.0547 |
| VASP | r2scan+rvv10 | 500 | Na1Cu2P2 | 14.674 | 48 | −44.00788 |  | 0.0544 |
| VASP | r2scan+rvv10 | 600 | Na1Cu2P2 | 14.674 | 66 | −44.00413 | 0.060 | 0.0382 |
| VASP | r2scan+rvv10 (spin) | 500 | In2Li6P4 | 18.041 | 6 | −112.70128 |  | 0.0139 |
| VASP | r2scan+rvv10 | 600 | In2Li6P4 | 17.920 | 5 | −112.56325 | 0.021 | 0.0025 |
| VASP | r2scan+rvv10 | 600 | In2Li6P4 | 17.920 | 18 | −112.73897 | −0.184 | 0.0499 |
| VASP | r2scan+rvv10 (spin) | 500 | Na8Li4In4P8 | 20.996 | 6 | −217.02266 |  | 0.0739 |
| VASP | r2scan+rvv10 | 600 | Na8Li4In4P8 | 20.670 | 5 | −216.82774 | −0.002 | 0.0104 |
| VASP | r2scan+rvv10 | 600 | Na8Li4In4P8 | 20.670 | 14 | −217.11975 | −0.033 | 0.0659 |
| VASP | r2scan+rvv10 (spin) | 500 | Cu7Li1 | 11.500 | 26 | −77.95691 |  | 0.1118 |
| VASP | r2scan+rvv10 | 600 | Cu7Li1 | 11.353 | 50 | −77.89188 | 0.093 | 0.0103 |
| VASP | r2scan+rvv10 (spin) | 500 | Cu7Li1 | 11.353 | 146 | −77.91966 |  | 0.0197 |
| VASP | r2scan+rvv10 | 500 | Cu7Li1 | 11.353 | 146 | −77.91966 |  | 0.0212 |
| VASP | r2scan+rvv10 | 600 | Cu7Li1 | 11.353 | 272 | −77.86855 | −0.115 | 0.0181 |
| VASP | r2scan+rvv10 (spin) | 500 | Li26In6 | 18.285 | 3 | −246.64156 |  | 0.0926 |
| VASP | r2scan+rvv10 | 600 | Li26In6 | 18.186 | 3 | −246.94818 | 0.023 | 0.0075 |
| VASP | r2scan+rvv10 | 600 | Li26In6 | 18.186 | 10 | −246.63065 | −0.139 | 0.0347 |
| VASP | r2scan+rvv10 (spin) | 500 | Li6P2 | 14.714 | 10 | −48.40952 |  | 0.0117 |
| VASP | r2scan+rvv10 | 600 | Li6P2 | 14.565 | 8 | −48.41711 | 0.006 | 0.0061 |
| VASP | r2scan+rvv10 | 600 | Li6P2 | 14.565 | 24 | −48.44381 | −0.128 | 0.0093 |
| VASP | r2scan+rvv10 (spin) | 500 | Cu1 | 11.454 | 20 | −10.59247 |  | 0.0000 |
| VASP | r2scan+rvv10 | 600 | Cu1 | 11.268 | 72 | −10.54407 | −0.086 | 0.0000 |
| VASP | r2scan+rvv10 (spin) | 500 | Cu1 | 11.268 | 120 | −10.55269 |  | 0.0000 |
| VASP | r2scan+rvv10 | 500 | Cu1 | 11.268 | 120 | −10.55269 |  | 0.0000 |
| VASP | r2scan+rvv10 | 600 | Cu1 | 11.268 | 286 | −10.54507 | 0.047 | 0.0000 |
| VASP | r2scan+rvv10 (spin) | 500 | Na4 | 37.219 | 10 | −13.22443 |  | 0.0000 |
| VASP | r2scan+rvv10 | 600 | Na4 | 37.002 | 14 | −13.13524 | −0.003 | 0.0000 |
| VASP | r2scan+rvv10 | 600 | Na4 | 37.002 | 72 | −13.11468 | 0.024 | 0.0000 |
| VASP | r2scan+rvv10 (spin) | 500 | Li4In2 | 18.707 | 16 | −62.73300 |  | 0.0625 |
| VASP | r2scan+rvv10 | 600 | Li4In2 | 18.393 | 24 | −62.84043 | −0.027 | 0.0091 |
| VASP | r2scan+rvv10 | 600 | Li4In2 | 18.393 | 80 | −62.80805 | −0.064 | 0.0248 |
